# Optical properties: Cr2SnCl10, polymorph S3

The nominal charges in Cr2SnCl10 are Cr +3, Sn +4 and Cl -1.

Optical properties of Cr2SnCl10 in polymorph S3
Structure: S3 (C2), 52 atoms
Spins: parallel, the lowest order found in this cell; U − J: Cr 2.3 eV, as calculated in VASP for this composition, chosen within the range tried to match HSE06's moment
Method: independent electrons in r²SCAN+rVV10+U, shifted by 0.80 eV to HSE06's gap
Left out: excitons, local fields (not in the ±; a field response has them), transitions that need a phonon, spin–orbit coupling in the spectrum, bands over 26 eV up, transitions within an open shell
Not converged: absorption just above the edge, and so its onset


VASP, diagonal of the static dielectric tensor before the shift (principal values and birefringence use the whole tensor)
     E(ev)        X           Y           Z
    0.000000    3.569643    3.568885    3.412397

VASP, HSE06's levels at the band edges (eV)
 spin component 1
 k-point     2 :       0.5000    0.0000    0.0000
  band No.  band energies     occupation
    235      -0.8535      1.00000
    236      -0.8428      1.00000
    237       3.3051      0.00000
    238       3.3056      0.00000
 spin component 1
 k-point     3 :       0.3333    0.5000    0.0000
  band No.  band energies     occupation
    235      -0.8705      1.00000
    236      -0.8670      1.00000
    237       3.2618      0.00000
    238       3.2671      0.00000

Direct transitions in r²SCAN+rVV10+U, with oscillator strengths f along x, y, z
lowest: 3.318 eV at (0.5, 0.5, 0) in spin 1, (Cl p 57% and Cr d 42%) → (Cr d 81% and Cl p 17%), f = 0.0004, 0.0046, 0.0002
lowest with f ≥ 0.05: 3.422 eV at (0.5, 0.5, 0) in spin 1, (Cl p 57% and Cr d 42%) → (Cr d 82% and Cl p 15%), f = 0.0054, 0.1153, 0.0018

First and highest prominent peaks of the mean ε₂ below 14 eV
4.38 eV: 1.16, Cl p → Cr d 51% and Cr d → Cr d 26%
7.66 eV: 3.86, Cl p → Cr d 31% and Cl p → Cl p 21%
13.08 eV: 3.63, Cl p → Cl p 26% and Cl p → Cr d 10%

Gap within each spin, in r²SCAN+U and in HSE06, both at 500 eV on a 2×1×1 mesh plus the band edges' points, with no rVV10 (eV)
spin 1: 3.32, 4.11
spin 2: 3.96, 4.83

Highest prominent peak of the loss function below 25 eV
23.0 eV: 3.02

Colour of daylight after 10 µm (CIELAB)
after the shift: L* 100, a* 0, b* 0
with no shift: L* 100, a* 0, b* 0

Values (± is the change between k-meshes, and at least the last digit)
Gap in r²SCAN+rVV10+U (eV): 3.30
Gap in HSE06 (eV): 4.10 ± 0.01
Least direct gap after the shift (eV): 4.12 ± 0.01
Mean electronic permittivity after the shift: 3.28 ± 0.02
Most that the missing bands could add to it, by the sum rule: 0.19
Mean permittivity with no shift: 3.52
Mean index at 589 nm: 1.860 ± 0.008
Birefringence at 589 nm without local fields: 0.043 ± 0.004
Abbe number: 22 ± 1
Energy at which absorption first reaches 1 per µm (eV): 4.12 ± 0.01
Absorption 0.5 eV above the least direct gap (1/µm): 9.6 ± 4.1

Wall time and hardware
r²SCAN+rVV10+U, self-consistent (for the spectrum), in VASP at 600 eV, 52 atoms of S3 (C2), 8 k-points, 285 bands: 2569 s on 60 CPU cores (AMD EPYC)
r²SCAN+rVV10+U, dielectric function at the held density (for the spectrum), in VASP at 600 eV, 52 atoms of S3 (C2), 1 k-point, 660 bands: 225 s on 60 CPU cores (AMD EPYC)
r²SCAN+rVV10+U, dielectric function at the held density (for the spectrum), in VASP at 600 eV, 52 atoms of S3 (C2), 8 k-points, 660 bands: 1309 s on 60 CPU cores (AMD EPYC)
r²SCAN+rVV10+U, dipoles at single k-points at the held density (for the spectrum), in VASP at 600 eV, 52 atoms of S3 (C2), 3 k-points, 300 bands: 455 s on 60 CPU cores (AMD EPYC)
r²SCAN+U, self-consistent (for HSE06's gap), in VASP at 500 eV, 52 atoms of S3 (C2), 2 k-points, 285 bands: 527 s on 30 CPU cores (AMD EPYC)
r²SCAN+U, continued with the band edges' points (for HSE06's gap), in VASP at 500 eV, 52 atoms of S3 (C2), 3 k-points, 285 bands: 267 s on 30 CPU cores (AMD EPYC)
HSE06, self-consistent from converged r²SCAN+U orbitals (for HSE06's gap), in VASP at 500 eV, 52 atoms of S3 (C2), 3 k-points, 260 bands: 1030 s on 30 CPU cores (AMD EPYC)
r²SCAN+U, self-consistent (for the error bar of HSE06's gap), in VASP at 500 eV, 52 atoms of S3 (C2), 1 k-point, 284 bands: 512 s on 16 CPU cores (Intel(R) Xeon(R) Processor)
r²SCAN+U, continued with the band edges' points (for the error bar of HSE06's gap), in VASP at 500 eV, 52 atoms of S3 (C2), 2 k-points, 284 bands: 352 s on 16 CPU cores (Intel(R) Xeon(R) Processor)
HSE06, self-consistent from converged r²SCAN+U orbitals (for the error bar of HSE06's gap), in VASP at 500 eV, 52 atoms of S3 (C2), 2 k-points, 264 bands: 795 s on 16 CPU cores (Intel(R) Xeon(R) Processor)

Further known sources of error: the limited number of empty bands.
